# A pull to the peak of the stress for F1-1: Ta5Sb4As5Se8N18

Its self-consistent runs, the preliminary ones and those for corrections included. Energies and band edges depend on the cutoff and k-points, and different programs and functionals share no zero
| Program | Functional | Cutoff (eV) | Cell | Å³/atom | k-points | Energy (eV) | Pressure (GPa) | Largest force (eV/Å) |
| --- | --- | --- | --- | --- | --- | --- | --- | --- |
| Our DFT code | r2scan+rvv10 | 500 | Ta5Sb4As5N18Se8 | 21.792 | 28 | −150763.21437 | 0.000 | 0.0010 |
| Our DFT code | r2scan+rvv10 | 500 | Ta5Sb4As5N18Se8 | 21.786 | 58 | −150763.19142 | 0.003 | 0.0045 |
| Our DFT code | r2scan+rvv10 | 500 | Ta5Sb4As5N18Se8 | 21.881 | 44 | −150763.16912 | −0.300 | 0.0008 |
| Our DFT code | r2scan+rvv10 | 500 | Ta5Sb4As5N18Se8 | 22.100 | 44 | −150763.15058 | −0.591 | 0.0015 |
| Our DFT code | r2scan+rvv10 | 500 | Ta5Sb4As5N18Se8 | 22.100 | 44 | −150763.16583 | −0.392 | 0.0007 |
| Our DFT code | r2scan+rvv10 | 500 | Ta5Sb4As5N18Se8 | 21.880 | 44 | −150763.16254 | −0.404 | 0.0016 |
| Our DFT code | r2scan+rvv10 | 500 | Ta5Sb4As5N18Se8 | 21.880 | 44 | −150763.16643 | −0.298 | 0.0017 |
| Our DFT code | r2scan+rvv10 | 500 | Ta5Sb4As5N18Se8 | 21.880 | 44 | −150763.15803 | −0.292 | 0.0007 |
| Our DFT code | r2scan+rvv10 | 500 | Ta5Sb4As5N18Se8 | 21.886 | 44 | −150763.16941 | −0.273 | 0.0007 |
| Our DFT code | r2scan+rvv10 | 500 | Ta5Sb4As5N18Se8 | 22.171 | 44 | −150762.85391 | −1.013 | 0.0018 |
| Our DFT code | r2scan+rvv10 | 500 | Ta5Sb4As5N18Se8 | 22.522 | 44 | −150761.95611 | −1.729 | 0.0079 |
| Our DFT code | r2scan+rvv10 | 500 | Ta5Sb4As5N18Se8 | 22.481 | 44 | −150761.95750 | −1.758 | 0.0086 |
| Our DFT code | r2scan+rvv10 | 500 | Ta5Sb4As5N18Se8 | 22.479 | 44 | −150761.95769 | −1.762 | 0.0064 |
| Our DFT code | r2scan+rvv10 | 500 | Ta5Sb4As5N18Se8 | 22.752 | 44 | −150760.66011 | −2.432 | 0.0044 |
| Our DFT code | r2scan+rvv10 | 500 | Ta5Sb4As5N18Se8 | 22.801 | 44 | −150760.66051 | −2.430 | 0.0047 |
| Our DFT code | r2scan+rvv10 | 500 | Ta5Sb4As5N18Se8 | 23.092 | 44 | −150759.04588 | −2.822 | 0.0037 |
| Our DFT code | r2scan+rvv10 | 500 | Ta5Sb4As5N18Se8 | 23.083 | 44 | −150759.04806 | −2.843 | 0.0087 |
| Our DFT code | r2scan+rvv10 | 500 | Ta5Sb4As5N18Se8 | 23.067 | 44 | −150759.04918 | −2.837 | 0.0097 |
| Our DFT code | r2scan+rvv10 | 500 | Ta5Sb4As5N18Se8 | 23.070 | 44 | −150759.05013 | −2.802 | 0.0065 |
| Our DFT code | r2scan+rvv10 | 500 | Ta5Sb4As5N18Se8 | 23.089 | 44 | −150759.05106 | −2.770 | 0.0077 |
| Our DFT code | r2scan+rvv10 | 500 | Ta5Sb4As5N18Se8 | 23.344 | 44 | −150757.38772 | −2.857 | 0.0057 |
| Our DFT code | r2scan+rvv10 | 500 | Ta5Sb4As5N18Se8 | 23.355 | 44 | −150758.01093 | −1.369 | 0.0039 |
| Our DFT code | r2scan+rvv10 | 500 | Ta5Sb4As5N18Se8 | 23.349 | 44 | −150758.01029 | −1.316 | 0.0026 |
| Our DFT code | r2scan+rvv10 | 500 | Ta5Sb4As5N18Se8 | 23.435 | 44 | −150758.03167 | −1.346 | 0.0111 |
| Our DFT code | r2scan+rvv10 | 500 | Ta5Sb4As5N18Se8 | 23.436 | 44 | −150758.03216 | −1.332 | 0.0062 |
| Our DFT code | r2scan+rvv10 | 500 | Ta5Sb4As5N18Se8 | 22.949 | 44 | −150759.88107 | −2.717 | 0.0080 |
| Our DFT code | r2scan+rvv10 | 500 | Ta5Sb4As5N18Se8 | 22.931 | 44 | −150759.88331 | −2.693 | 0.0093 |
| Our DFT code | r2scan+rvv10 | 500 | Ta5Sb4As5N18Se8 | 23.221 | 44 | −150758.22644 | −2.814 | 0.0045 |
| Our DFT code | r2scan+rvv10 | 500 | Ta5Sb4As5N18Se8 | 23.156 | 44 | −150758.63951 | −2.781 | 0.0063 |
| Our DFT code | r2scan+rvv10 | 500 | Ta5Sb4As5N18Se8 | 23.173 | 44 | −150758.64049 | −2.783 | 0.0039 |
| Our DFT code | r2scan+rvv10 | 500 | Ta5Sb4As5N18Se8 | 23.284 | 44 | −150757.80896 | −2.845 | 0.0071 |
| Our DFT code | r2scan+rvv10 | 500 | Ta5Sb4As5N18Se8 | 23.299 | 44 | −150757.80431 | −2.839 | 0.0050 |
| Our DFT code | r2scan+rvv10 | 500 | Ta5Sb4As5N18Se8 | 23.322 | 44 | −150757.80837 | −2.855 | 0.0060 |
